# A search for the first reaction for F1-1: CrGaS3O12

Its self-consistent runs, the preliminary ones and those for corrections included. Energies and band edges depend on the cutoff and k-points, and different programs and functionals share no zero
| Program | Functional | Cutoff (eV) | Cell | Å³/atom | k-points | Energy (eV) | Pressure (GPa) | Largest force (eV/Å) |
| --- | --- | --- | --- | --- | --- | --- | --- | --- |
| VASP | r2scan+rvv10 (spin) | 500 | S2O4 | 20.294 | 12 | −45.03893 |  | 0.1771 |
| VASP | r2scan+rvv10 | 600 | S2O4 | 16.910 | 12 | −45.15052 | −0.044 | 0.0152 |
| VASP | r2scan+rvv10 | 600 | S2O4 | 16.911 | 12 | −45.15011 | 0.001 | 0.0002 |
| VASP | r2scan+rvv10 | 600 | S2O4 | 16.911 | 42 | −45.15017 | −0.020 | 0.0004 |
| VASP | r2scan+rvv10 (spin) | 500 | Cr4S4O20 | 11.253 | 8 | −260.35743 |  | 0.3457 |
| VASP | r2scan+rvv10 (spin) | 600 | Cr4S4O20 | 10.891 | 8 | −260.70029 | 0.052 | 0.0203 |
| VASP | r2scan+rvv10 (spin) | 600 | Cr4S4O20 | 10.891 | 35 | −260.57648 | 0.121 | 0.0376 |
| VASP | r2scan+rvv10 | 500 | Cr4S4O20 | 10.891 | 16 | −255.51256 |  | 0.3279 |
| VASP | r2scan+rvv10 (spin) | 500 | Cr4S4O20 | 10.891 | 16 | −260.32650 |  | 0.1121 |
| VASP | r2scan+rvv10 (spin) | 500 | Cr4S4O20 | 10.891 | 16 | −259.05680 |  | 0.3895 |
| VASP | r2scan+rvv10 (spin) | 500 | Cr4S4O20 | 10.891 | 16 | −260.33361 |  | 0.1230 |
| VASP | r2scan+rvv10 (spin) | 500 | Cr4S4O20 | 10.891 | 16 | −259.04476 |  | 0.3866 |
| VASP | r2scan+rvv10 (spin) | 500 | Cr4S4O20 | 12.428 | 12 | −257.30930 |  | 2.2167 |
| VASP | r2scan+rvv10 (spin) | 500 | Cr4S4O20 | 12.428 | 12 | −255.87574 |  | 2.1833 |
| VASP | r2scan+rvv10 (spin) | 500 | Cr4S4O20 | 12.428 | 12 | −257.30831 |  | 2.2150 |
| VASP | r2scan+rvv10 (spin) | 600 | Cr4S4O20 | 10.891 | 20 | −260.56756 | 0.115 | 0.0754 |
| VASP | r2scan+rvv10 | 600 | O1H2 | 650.000 | 1 | −15.06425 | −0.002 | 0.0013 |
| VASP | r2scan+rvv10 | 600 | O1H2 | 650.000 | 1 | −15.06426 | −0.002 | 0.0012 |
| VASP | r2scan+rvv10 (spin) | 500 | H24O12 | 7.553 | 6 | −189.25167 |  | 0.1471 |
| VASP | r2scan+rvv10 | 600 | H24O12 | 7.623 | 6 | −189.36414 | 0.038 | 0.0126 |
| VASP | r2scan+rvv10 | 600 | H24O12 | 7.623 | 16 | −189.36403 | −0.232 | 0.0126 |
| VASP | r2scan+rvv10 (spin) | 500 | H24O12 | 7.799 | 6 | −189.14530 |  | 0.1302 |
| VASP | r2scan+rvv10 | 600 | H24O12 | 7.701 | 6 | −189.29033 | 0.054 | 0.0072 |
| VASP | r2scan+rvv10 | 600 | H24O12 | 7.701 | 18 | −189.29000 | −0.189 | 0.0077 |
| VASP | r2scan+rvv10 (spin) | 500 | H8O4 | 6.227 | 12 | −63.04217 |  | 0.1829 |
| VASP | r2scan+rvv10 | 600 | H8O4 | 6.064 | 12 | −63.09340 | 0.126 | 0.0226 |
| VASP | r2scan+rvv10 | 600 | H8O4 | 6.064 | 40 | −63.09294 | −0.169 | 0.0225 |
| VASP | r2scan+rvv10 (spin) | 500 | S4O12 | 13.378 | 10 | −118.83924 |  | 0.2525 |
| VASP | r2scan+rvv10 | 600 | S4O12 | 12.658 | 8 | −118.95042 | 0.023 | 0.0098 |
| VASP | r2scan+rvv10 | 600 | S4O12 | 12.658 | 33 | −118.95024 | −0.040 | 0.0101 |
| VASP | r2scan+rvv10 (spin) | 500 | H8S4O16 | 10.618 | 10 | −184.97338 |  | 0.1822 |
| VASP | r2scan+rvv10 | 600 | H8S4O16 | 9.801 | 6 | −185.19889 | 0.029 | 0.0086 |
| VASP | r2scan+rvv10 | 600 | H8S4O16 | 9.801 | 28 | −185.19879 | −0.092 | 0.0086 |
| VASP | r2scan+rvv10 (spin) | 500 | Cr2S2O10H2 | 10.484 | 12 | −140.70266 |  | 0.3889 |
| VASP | r2scan+rvv10 (spin) | 600 | Cr2S2O10H2 | 10.344 | 10 | −140.80982 | −0.134 | 0.0278 |
| VASP | r2scan+rvv10 | 500 | Cr2S2O10H2 | 10.344 | 12 | −135.35593 |  | 1.1233 |
| VASP | r2scan+rvv10 (spin) | 500 | Cr2S2O10H2 | 10.344 | 12 | −140.72098 |  | 0.0776 |
| VASP | r2scan+rvv10 (spin) | 500 | Cr2S2O10H2 | 10.344 | 12 | −140.74374 |  | 0.1466 |
| VASP | r2scan+rvv10 (spin) | 500 | Cr4S4O20H4 | 10.344 | 14 | −281.46301 |  | 0.1677 |
| VASP | r2scan+rvv10 (spin) | 500 | Cr2S2O10H2 | 10.344 | 17 | −140.71933 |  | 0.0779 |
| VASP | r2scan+rvv10 (spin) | 500 | Cr4S4O20H4 | 10.344 | 8 | −281.43881 |  | 0.0777 |
| VASP | r2scan+rvv10 (spin) | 600 | Cr2S2O10H2 | 10.344 | 44 | −140.83355 | −0.379 | 0.1270 |
| VASP | r2scan+rvv10 (spin) | 500 | H16S4O20 | 9.780 | 8 | −249.29952 |  | 0.2558 |
| VASP | r2scan+rvv10 | 600 | H16S4O20 | 9.193 | 6 | −249.56973 | 0.075 | 0.0311 |
| VASP | r2scan+rvv10 | 600 | H16S4O20 | 9.193 | 22 | −249.56801 | −0.052 | 0.0303 |
| VASP | r2scan+rvv10 (spin) | 500 | Ga2H2S2O10 | 10.152 | 12 | −128.01436 |  | 0.1422 |
| VASP | r2scan+rvv10 | 600 | Ga2H2S2O10 | 10.001 | 10 | −128.10165 | −0.136 | 0.0198 |
| VASP | r2scan+rvv10 | 600 | Ga2H2S2O10 | 10.001 | 44 | −128.10346 | −0.193 | 0.0207 |

Further known sources of error: forms, sites, paths or phases that the search missed.
